# Excerpts of the DFT runs: CuBPbBr7

Calculated with VASP (r²SCAN+rVV10).

The nominal charges in CuBPbBr7 are Cu +2, B +3, Pb +2 and Br -1.

VASP, the last line of OSZICAR for every state that had DFT:
polymorph S3, state S3, 20 atoms: 1 F= -.34250623E+03 E0= -.34250623E+03  d E =-.236514E-47  mag=     2.0000
    E0 / atoms = -342.50623 / 20 = -17.12531 eV
polymorph S1, state S1, 20 atoms: 1 F= -.34249340E+03 E0= -.34249340E+03  d E =-.668191E-23  mag=     2.0000
    E0 / atoms = -342.49340 / 20 = -17.12467 eV
polymorph S4, state S4, 60 atoms: 1 F= -.10274626E+04 E0= -.10274626E+04  d E =-.134897E-14  mag=     6.0000
    E0 / atoms = -1027.46260 / 60 = -17.12438 eV
polymorph S2, state S2, 60 atoms: 1 F= -.10274444E+04 E0= -.10274444E+04  d E =-.133236E-38  mag=     6.0000
    E0 / atoms = -1027.44440 / 60 = -17.12407 eV
polymorph S5, state S5, 60 atoms: 1 F= -.10274253E+04 E0= -.10274253E+04  d E =-.300787E-16  mag=     6.0000
    E0 / atoms = -1027.42530 / 60 = -17.12376 eV
polymorph S8, state S8, 20 atoms: 1 F= -.34247296E+03 E0= -.34247296E+03  d E =-.908514E-25  mag=     2.0000
    E0 / atoms = -342.47296 / 20 = -17.12365 eV
polymorph S11, state S11, 20 atoms: 1 F= -.34247135E+03 E0= -.34247135E+03  d E =-.235562E-22  mag=     2.0000
    E0 / atoms = -342.47135 / 20 = -17.12357 eV
polymorph S6, state S6, 20 atoms: 1 F= -.34247149E+03 E0= -.34247149E+03  d E =-.196176E-22  mag=     2.0000
    E0 / atoms = -342.47149 / 20 = -17.12357 eV
polymorph S9, state S9, 20 atoms: 1 F= -.34247073E+03 E0= -.34247073E+03  d E =-.339816E-22  mag=     2.0000
    E0 / atoms = -342.47073 / 20 = -17.12354 eV
polymorph S13, state S13, 20 atoms: 1 F= -.34246871E+03 E0= -.34246871E+03  d E =-.554669E-21  mag=     2.0000
    E0 / atoms = -342.46871 / 20 = -17.12344 eV
polymorph S7, state S7, 20 atoms: 1 F= -.34246761E+03 E0= -.34246761E+03  d E =-.273977E-19  mag=     2.0000
    E0 / atoms = -342.46761 / 20 = -17.12338 eV
polymorph S41, state S41, 20 atoms: 1 F= -.34243596E+03 E0= -.34243596E+03  d E =-.654778E-14  mag=     2.0000
    E0 / atoms = -342.43596 / 20 = -17.12180 eV
polymorph S50, state S50, 40 atoms: 1 F= -.68483150E+03 E0= -.68483150E+03  d E =-.303896E-12  mag=     4.0000
    E0 / atoms = -684.83150 / 40 = -17.12079 eV
polymorph S157, state S157, 20 atoms: 1 F= -.34231054E+03 E0= -.34231054E+03  d E =-.668402E-29  mag=     2.0000
    E0 / atoms = -342.31054 / 20 = -17.11553 eV
polymorph S417, state S417, 20 atoms: 1 F= -.34229593E+03 E0= -.34229593E+03  d E =-.771184E-15  mag=     2.0000
    E0 / atoms = -342.29593 / 20 = -17.11480 eV
The same for the competing phases that are in no reaction up to 1200 K:
BrCu (a lone molecule), 2 atoms: 1 F= -.21601075E+02 E0= -.21601075E+02  d E =-.271631E-19
    E0 / atoms = -21.60108 / 2 = -10.80054 eV

VASP's OSZICAR for state S4:
       N       E                     dE             d eps       ncg     rms          rms(c)
DAV:   1     0.538135836441E+04    0.53814E+04   -0.20633E+05 10064   0.174E+03
DAV:   2     0.392849361649E+03   -0.49885E+04   -0.46814E+04 11024   0.481E+02
DAV:   3    -0.924055597114E+03   -0.13169E+04   -0.12260E+04 15432   0.296E+02
DAV:   4    -0.113000839076E+04   -0.20595E+03   -0.19951E+03 17240   0.145E+02
DAV:   5    -0.114361201543E+04   -0.13604E+02   -0.13353E+02 17280   0.419E+01
DAV:   6    -0.114445556301E+04   -0.84355E+00   -0.83434E+00 16584   0.853E+00    0.282E+01
DAV:   7    -0.102799294150E+04    0.11646E+03   -0.11108E+02 13648   0.525E+01    0.329E+01
DAV:   8    -0.102846487689E+04   -0.47194E+00   -0.12451E+01 15352   0.121E+01    0.244E+01
DAV:   9    -0.102744074370E+04    0.10241E+01   -0.26606E+00 14928   0.945E+00    0.121E+01
DAV:  10    -0.102734704797E+04    0.93696E-01   -0.21541E+00 15064   0.401E+00    0.618E+00
DAV:  11    -0.102744884496E+04   -0.10180E+00   -0.76073E-01 16848   0.648E+00    0.189E+00
DAV:  12    -0.102744976788E+04   -0.92291E-03   -0.23559E-01 14064   0.234E+00    0.957E-01
DAV:  13    -0.102745283167E+04   -0.30638E-02   -0.71910E-02 16872   0.113E+00    0.500E-01
DAV:  14    -0.102746038942E+04   -0.75578E-02   -0.12112E-02 13600   0.676E-01    0.278E-01
DAV:  15    -0.102746240695E+04   -0.20175E-02   -0.82449E-03 15648   0.300E-01    0.913E-02
DAV:  16    -0.102746262790E+04   -0.22095E-03   -0.15708E-03 15032   0.133E-01    0.707E-02
DAV:  17    -0.102746264867E+04   -0.20771E-04   -0.26066E-04 12880   0.705E-02    0.419E-02
DAV:  18    -0.102746259678E+04    0.51884E-04   -0.26581E-04 13416   0.614E-02    0.229E-02
DAV:  19    -0.102746259622E+04    0.56694E-06   -0.22824E-04 12080   0.403E-02    0.375E-02
DAV:  20    -0.102746258316E+04    0.13061E-04   -0.11927E-05  6768   0.378E-02
   1 F= -.10274626E+04 E0= -.10274626E+04  d E =-.134897E-14  mag=     6.0000

VASP's OUTCAR for state S4, positions and forces, with the atoms in the order B B B B B B Cu Cu Cu Cu Cu Cu Br Br Br Br Br Br Br Br Br Br Br Br Br Br Br Br Br Br Br Br Br Br Br Br Br Br Br Br Br Br Br Br Br Br Br Br Br Br Br Br Br Br Pb Pb Pb Pb Pb Pb:
 POSITION                                       TOTAL-FORCE (eV/Angst)
 -----------------------------------------------------------------------------------
      3.64084      5.73847      6.16635         0.000366     -0.001708      0.001361
      0.21373     -0.13838     17.53080        -0.001709      0.000947     -0.002215
      2.43895     11.87271      6.14573         0.000125      0.002250      0.000694
      0.83302      6.09151     17.53172         0.001699     -0.001967     -0.002422
      2.83051     -0.52444      6.02317        -0.003150     -0.001443      0.005505
     -0.61974     12.29279     17.43134        -0.002065      0.002431     -0.000385
      1.78650     13.21473     11.79115         0.010933      0.015418     -0.000110
      0.95127     -2.28229     11.81244        -0.002186      0.004444      0.000767
      3.61790      0.79868     11.82411        -0.004380     -0.006192     -0.001130
      2.12998      3.92551     11.82464        -0.001842     -0.001273      0.001415
      0.61843      7.02526     11.80820         0.003159     -0.001044      0.001394
      3.41587     10.15901     11.83646        -0.009913      0.001828     -0.018347
      0.63981      0.54549     19.25845         0.000674     -0.003219     -0.000651
      0.76030     -1.86144     16.97726        -0.001969      0.005786      0.008774
      2.62290     13.45256     16.32544         0.006683     -0.005124      0.009257
      2.51787      3.56700     20.20705         0.000833     -0.001631      0.006709
      3.64465     -1.13475     13.24832        -0.000077      0.000691      0.000307
      3.21403      1.21643      6.65115        -0.002832     -0.006923     -0.010521
      3.14166      5.03008      4.46930         0.001602      0.004359      0.002940
      1.13262     16.84671      7.08760         0.005297      0.004519     -0.008985
      1.20410      2.07555      3.43076        -0.000318      0.001858     -0.006745
      3.32981      4.09562      0.81129         0.004727     -0.012713     -0.010140
      1.74073     15.12187     10.32775        -0.001214     -0.005395      0.003080
      0.31313     14.42801     13.27873         0.004768     -0.011968     -0.005398
      0.86119     -0.37490     10.35359        -0.001155      0.006153      0.001802
      0.37775      1.51383     22.81409        -0.004228      0.012605      0.011073
      0.23551      6.77167     19.20895         0.001764     -0.003422     -0.001479
      0.49682      4.29745     17.03576         0.004135      0.008766      0.009593
      3.50007      0.98607     16.35286         0.005388     -0.001505      0.008493
      2.26754      9.76633     20.14224         0.000717     -0.002642      0.005018
      0.58964      5.10352     13.24950         0.001057     -0.002173     -0.000691
      3.15725      7.49121      6.68959        -0.000024     -0.006642     -0.008859
      2.95406     11.20779      4.43735         0.000362      0.001800      0.001998
      0.34345      4.61536      7.35545        -0.003942      0.002768     -0.007419
      0.90777      8.21354      3.46650        -0.000428      0.001730     -0.005446
      3.05561     10.28487      0.85791         0.004853     -0.013818     -0.009616
      3.60632      2.70908     10.36325        -0.000777      0.004241      0.002877
      2.03933      1.97673     13.23746         0.001614      0.004256     -0.001790
      2.23451      5.88174     10.42473        -0.001319     -0.004171      0.001271
      0.13791      7.71152     22.78199        -0.004498      0.012066      0.008648
     -0.03576     12.94864     19.12406        -0.002187     -0.004618     -0.002953
     -0.16179     10.55439     16.83773        -0.001066      0.005085      0.008669
      1.75730      7.26267     16.34805        -0.003783     -0.004628      0.008258
      2.79485     -2.67070     20.16643        -0.000026     -0.001810      0.007158
      1.80749     11.29360     13.23864         0.004612     -0.000036     -0.002161
      2.91624     13.61584      6.70553        -0.001767     -0.008976     -0.007317
      2.70501     17.47152      4.29557        -0.000485      0.002830     -0.001476
      1.43912     10.73613      7.30328         0.003376     -0.000428     -0.004658
      0.68390     14.41283      3.44806        -0.000924      0.000658     -0.006170
      2.81668     16.47827      0.79602         0.004266     -0.013997     -0.011005
      0.60252      8.92874     10.34185        -0.003451      0.003989      0.006034
      3.44195      8.25767     13.30000        -0.000017      0.007531     -0.002421
      3.41440     12.08403     10.39794        -0.008751     -0.000487      0.004752
      0.66885     -4.69593     22.78566        -0.004281      0.013271      0.010033
      3.34546      1.26439      1.67809        -0.001274      0.010179      0.003876
      0.37223      4.35451     21.96598         0.001361     -0.010882     -0.001825
      3.05499      7.43520      1.70225         0.000275      0.008794      0.002031
      0.12260     10.54762     21.90628         0.000664     -0.009684     -0.000466
      2.82791     13.64538      1.67569        -0.000107      0.009691      0.002098
      0.65008     -1.85958     21.91785         0.000836     -0.010426     -0.003079
 -----------------------------------------------------------------------------------
    total drift:                                0.001417      0.004873      0.016857
